# A comparison of methods: ZrTa2In3F23 (part 2 of 2)

The nominal charges in ZrTa2In3F23 are Zr +4, Ta +5, In +3 and F -1.

VASP's OUTCAR for polymorph S57, relaxed in r2SCAN+rVV10
  FREE ENERGIE OF THE ION-ELECTRON SYSTEM (eV)
  ---------------------------------------------------
  free  energy   TOTEN  =      -705.08971643 eV
  energy  without entropy=     -705.08971643  energy(sigma->0) =     -705.08971643
  in kB      -1.61181    -2.00860    -1.89277     0.16279    -0.13859    -0.13521
  external pressure =       -1.84 kB  Pullay stress =        0.00 kB
 VOLUME and BASIS-vectors are now :
 -----------------------------------------------------------------------------
  energy-cutoff  :      600.00
  volume of cell :      814.10
      direct lattice vectors                 reciprocal lattice vectors
     5.342502338  0.038819026 -0.017570697     0.187230644 -0.016280890 -0.020025041
     0.826676280  9.565502866 -0.047728487    -0.000809960  0.104535879 -0.015322684
     1.907283346  2.348766142 15.923157361     0.000204175  0.000295373  0.062733590
  length of vectors
     5.342672260  9.601276830 16.208065045     0.189001015  0.105656001  0.062734617

VASP's OUTCAR for polymorph S66, relaxed in r2SCAN+D3(BJ)
  FREE ENERGIE OF THE ION-ELECTRON SYSTEM (eV)
  ---------------------------------------------------
  free  energy   TOTEN  =      -724.57497685 eV
  energy  without entropy=     -724.57497685  energy(sigma->0) =     -724.57497685
 Edisp (eV)   -2.80031
  in kB      -4.18041    -4.48425    -3.84861    -0.00185     0.40318    -0.00754
  external pressure =       -4.17 kB  Pullay stress =        0.00 kB
 VOLUME and BASIS-vectors are now :
 -----------------------------------------------------------------------------
  energy-cutoff  :      600.00
  volume of cell :      828.67
      direct lattice vectors                 reciprocal lattice vectors
     5.442249755 -0.024367444  0.002479415     0.183683211 -0.016463725 -0.020605664
     0.875490800  9.652793661  0.091820430     0.000470910  0.103692681 -0.014553775
     1.969150287  2.207240724 15.789855010    -0.000031581 -0.000600404  0.063419672
  length of vectors
     5.442304872  9.692849973 16.064525692     0.185567157  0.104710106  0.063422522

VASP's OUTCAR for polymorph S66, relaxed in r2SCAN+D4
  FREE ENERGIE OF THE ION-ELECTRON SYSTEM (eV)
  ---------------------------------------------------
  free  energy   TOTEN  =      -724.08620936 eV
  energy  without entropy=     -724.08620936  energy(sigma->0) =     -724.08620936
  Edisp (eV):   -2.30890
  in kB      -2.33034    -2.30217    -2.30227    -0.04533    -0.02915     0.02514
  external pressure =       -2.31 kB  Pullay stress =        0.00 kB
 VOLUME and BASIS-vectors are now :
 -----------------------------------------------------------------------------
  energy-cutoff  :      600.00
  volume of cell :      829.27
      direct lattice vectors                 reciprocal lattice vectors
     5.449523763 -0.026003342  0.003888440     0.183438511 -0.016455227 -0.020680144
     0.873849748  9.646323895  0.075688546     0.000505242  0.103733489 -0.014379138
     1.975189425  2.178695816 15.786876132    -0.000047605 -0.000493286  0.063417787
  length of vectors
     5.449587190  9.686119286 16.058441603     0.185332485  0.104726556  0.063419723

VASP's OUTCAR for polymorph S66, relaxed in r2SCAN+rVV10
  FREE ENERGIE OF THE ION-ELECTRON SYSTEM (eV)
  ---------------------------------------------------
  free  energy   TOTEN  =      -705.11732754 eV
  energy  without entropy=     -705.11732754  energy(sigma->0) =     -705.11732754
  in kB      -3.12602    -3.25326    -3.19504     0.00151    -0.05506    -0.03733
  external pressure =       -3.19 kB  Pullay stress =        0.00 kB
 VOLUME and BASIS-vectors are now :
 -----------------------------------------------------------------------------
  energy-cutoff  :      600.00
  volume of cell :      806.54
      direct lattice vectors                 reciprocal lattice vectors
     5.443378209  0.005694982 -0.003632740     0.183713645 -0.017487855 -0.021125503
     0.908420216  9.545176326 -0.001679184    -0.000118828  0.104773839 -0.013801918
     1.979856149  2.047076816 15.522830862     0.000042981  0.000007241  0.064414802
  length of vectors
     5.443382400  9.588306483 15.781908371     0.185749334  0.105679063  0.064414817

VASP's OUTCAR for polymorph S127, relaxed in r2SCAN+D3(BJ)
  FREE ENERGIE OF THE ION-ELECTRON SYSTEM (eV)
  ---------------------------------------------------
  free  energy   TOTEN  =      -362.41407361 eV
  energy  without entropy=     -362.41407361  energy(sigma->0) =     -362.41407361
 Edisp (eV)   -1.53890
  in kB      -4.04624    -4.00804    -4.11090     0.01186     0.00736     0.03357
  external pressure =       -4.06 kB  Pullay stress =        0.00 kB
 VOLUME and BASIS-vectors are now :
 -----------------------------------------------------------------------------
  energy-cutoff  :      600.00
  volume of cell :      375.29
      direct lattice vectors                 reciprocal lattice vectors
     5.965102018 -0.003892114  0.002599327     0.167653608  0.059961200  0.062516080
    -2.382224947  6.665260723 -0.004293683     0.000086323  0.150079644  0.026623711
    -2.922007298 -1.673103974  9.440873291    -0.000046120  0.000051747  0.105917301
  length of vectors
     5.965103854  7.078185830 10.023347348     0.188709666  0.152422862  0.105917323

VASP's OUTCAR for polymorph S127, relaxed in r2SCAN+D4
  FREE ENERGIE OF THE ION-ELECTRON SYSTEM (eV)
  ---------------------------------------------------
  free  energy   TOTEN  =      -362.13562679 eV
  energy  without entropy=     -362.13562679  energy(sigma->0) =     -362.13562679
  Edisp (eV):   -1.25752
  in kB      -4.37705    -4.36307    -4.45818    -0.00738     0.00737     0.05309
  external pressure =       -4.40 kB  Pullay stress =        0.00 kB
 VOLUME and BASIS-vectors are now :
 -----------------------------------------------------------------------------
  energy-cutoff  :      600.00
  volume of cell :      376.20
      direct lattice vectors                 reciprocal lattice vectors
     5.969941375 -0.005361309  0.003131159     0.167526924  0.059968971  0.062468329
    -2.385793499  6.671365420 -0.006247531     0.000120700  0.149962467  0.026642133
    -2.923129895 -1.676235538  9.448389153    -0.000055438  0.000079286  0.105835062
  length of vectors
     5.969944603  7.085136994 10.031276666     0.188583774  0.152310732  0.105835106

VASP's OUTCAR for polymorph S127, relaxed in r2SCAN+rVV10
  FREE ENERGIE OF THE ION-ELECTRON SYSTEM (eV)
  ---------------------------------------------------
  free  energy   TOTEN  =      -352.83039556 eV
  energy  without entropy=     -352.83039556  energy(sigma->0) =     -352.83039556
  in kB      -3.00560    -3.14273    -2.85033    -0.04644    -0.08788    -0.04570
  external pressure =       -3.00 kB  Pullay stress =        0.00 kB
 VOLUME and BASIS-vectors are now :
 -----------------------------------------------------------------------------
  energy-cutoff  :      600.00
  volume of cell :      372.31
      direct lattice vectors                 reciprocal lattice vectors
     5.952757245  0.006301097 -0.007759878     0.168007352  0.060104488  0.062592332
    -2.379979666  6.639982265  0.012163574    -0.000124344  0.150509098  0.026827907
    -2.907101750 -1.681014871  9.417303818     0.000138599 -0.000144874  0.106204430
  length of vectors
     5.952765638  7.053638468  9.998132965     0.189094738  0.152881459  0.106204619

VASP's OUTCAR for polymorph S218, relaxed in r2SCAN+D3(BJ)
  FREE ENERGIE OF THE ION-ELECTRON SYSTEM (eV)
  ---------------------------------------------------
  free  energy   TOTEN  =      -724.79348816 eV
  energy  without entropy=     -724.79348816  energy(sigma->0) =     -724.79348816
 Edisp (eV)   -3.23307
  in kB      -4.09567    -4.17805    -3.92970    -0.00196     0.00259    -0.04866
  external pressure =       -4.07 kB  Pullay stress =        0.00 kB
 VOLUME and BASIS-vectors are now :
 -----------------------------------------------------------------------------
  energy-cutoff  :      600.00
  volume of cell :      717.32
      direct lattice vectors                 reciprocal lattice vectors
     6.888430883 -0.000594011 -0.009856135     0.145163440 -0.001849323 -0.005131505
     0.136853024 10.764592094 -0.008018518    -0.000065689  0.092859625 -0.051506155
     0.410135857  5.363510204  9.669263978     0.000147914  0.000075121  0.103372544
  length of vectors
     6.888437960 10.765464969 11.064814458     0.145265883  0.106187562  0.103372678

VASP's OUTCAR for polymorph S218, relaxed in r2SCAN+D4
  FREE ENERGIE OF THE ION-ELECTRON SYSTEM (eV)
  ---------------------------------------------------
  free  energy   TOTEN  =      -724.19663986 eV
  energy  without entropy=     -724.19663986  energy(sigma->0) =     -724.19663986
  Edisp (eV):   -2.63109
  in kB      -3.06805    -3.46211    -3.05227    -0.01026     0.00512     0.00532
  external pressure =       -3.19 kB  Pullay stress =        0.00 kB
 VOLUME and BASIS-vectors are now :
 -----------------------------------------------------------------------------
  energy-cutoff  :      600.00
  volume of cell :      718.54
      direct lattice vectors                 reciprocal lattice vectors
     6.886948045 -0.002167415 -0.012918890     0.145192128 -0.001814426 -0.005064164
     0.134379533 10.778718892 -0.009148991    -0.000067359  0.092732559 -0.051466310
     0.404532271  5.369512120  9.674316108     0.000193823  0.000085274  0.103311046
  length of vectors
     6.886960503 10.779560404 11.071932935     0.145291748  0.106057122  0.103311263

VASP's OUTCAR for polymorph S218, relaxed in r2SCAN+rVV10
  FREE ENERGIE OF THE ION-ELECTRON SYSTEM (eV)
  ---------------------------------------------------
  free  energy   TOTEN  =      -705.76197929 eV
  energy  without entropy=     -705.76197929  energy(sigma->0) =     -705.76197929
  in kB      -3.77586    -3.99149    -3.82819    -0.17679    -0.06488    -0.01565
  external pressure =       -3.87 kB  Pullay stress =        0.00 kB
 VOLUME and BASIS-vectors are now :
 -----------------------------------------------------------------------------
  energy-cutoff  :      600.00
  volume of cell :      711.37
      direct lattice vectors                 reciprocal lattice vectors
     6.887583737 -0.029924731 -0.019649490     0.145208288  0.001248406  0.004930659
    -0.091333661 10.698515736 -0.019001451     0.000554116  0.093567523  0.051733541
    -0.282246233 -5.341955936  9.664716058     0.000296315  0.000186498  0.103580891
  length of vectors
     6.887676773 10.698922462 11.046397270     0.145297339  0.106918416  0.103581482

VASP's OUTCAR for polymorph S906, relaxed in r2SCAN+D3(BJ)
  FREE ENERGIE OF THE ION-ELECTRON SYSTEM (eV)
  ---------------------------------------------------
  free  energy   TOTEN  =      -362.03990209 eV
  energy  without entropy=     -362.03990209  energy(sigma->0) =     -362.03990209
 Edisp (eV)   -1.42322
  in kB      -5.45759    -5.39007    -5.33813    -0.02015    -0.02688    -0.08896
  external pressure =       -5.40 kB  Pullay stress =        0.00 kB
 VOLUME and BASIS-vectors are now :
 -----------------------------------------------------------------------------
  energy-cutoff  :      600.00
  volume of cell :      404.58
      direct lattice vectors                 reciprocal lattice vectors
     7.440281677  0.001804378 -0.016724712     0.134253755 -0.002034171 -0.066842184
     0.112751323  7.611780791 -0.005181959    -0.000030361  0.131376206  0.000667157
     3.552241028 -0.035416296  7.135819221     0.000314638  0.000090636  0.139981901
  length of vectors
     7.440300693  7.612617587  7.971172222     0.149986953  0.131377903  0.139982284

VASP's OUTCAR for polymorph S906, relaxed in r2SCAN+D4
  FREE ENERGIE OF THE ION-ELECTRON SYSTEM (eV)
  ---------------------------------------------------
  free  energy   TOTEN  =      -361.78377108 eV
  energy  without entropy=     -361.78377108  energy(sigma->0) =     -361.78377108
  Edisp (eV):   -1.17044
  in kB      -3.09792    -3.31510    -3.40277     0.00120    -0.03480    -0.03365
  external pressure =       -3.27 kB  Pullay stress =        0.00 kB
 VOLUME and BASIS-vectors are now :
 -----------------------------------------------------------------------------
  energy-cutoff  :      600.00
  volume of cell :      403.71
      direct lattice vectors                 reciprocal lattice vectors
     7.445028769  0.002661483 -0.018525272     0.134151921 -0.002056947 -0.066965798
     0.113703559  7.608253273 -0.005916842    -0.000045292  0.131437420  0.000680975
     3.552774337 -0.035655722  7.118332971     0.000349089  0.000103899  0.140308619
  length of vectors
     7.445052293  7.609105162  7.955761504     0.149951283  0.131439192  0.140309092

VASP's OUTCAR for polymorph S906, relaxed in r2SCAN+rVV10
  FREE ENERGIE OF THE ION-ELECTRON SYSTEM (eV)
  ---------------------------------------------------
  free  energy   TOTEN  =      -352.36939666 eV
  energy  without entropy=     -352.36939666  energy(sigma->0) =     -352.36939666
  in kB      -3.77727    -4.01210    -4.15835     0.03079     0.04702     0.06793
  external pressure =       -3.98 kB  Pullay stress =        0.00 kB
 VOLUME and BASIS-vectors are now :
 -----------------------------------------------------------------------------
  energy-cutoff  :      600.00
  volume of cell :      399.73
      direct lattice vectors                 reciprocal lattice vectors
     7.381898835 -0.002302405  0.010732492     0.135563390 -0.001926822 -0.067054936
     0.112380331  7.591816480  0.009046005     0.000040011  0.131719311  0.000737087
     3.530025917 -0.041014368  7.137749097    -0.000203887 -0.000164037  0.140200081
  length of vectors
     7.381906996  7.592653596  7.963053894     0.151253131  0.131721379  0.140200325

VASP's OUTCAR for InF3, relaxed in r2SCAN+D3(BJ)
  FREE ENERGIE OF THE ION-ELECTRON SYSTEM (eV)
  ---------------------------------------------------
  free  energy   TOTEN  =       -86.64924357 eV
  energy  without entropy=      -86.64924357  energy(sigma->0) =      -86.64924357
 Edisp (eV)   -0.41909
  in kB      -4.05109    -4.05109    -4.27946     0.00000     0.00000    -0.00000
  external pressure =       -4.13 kB  Pullay stress =        0.00 kB
 VOLUME and BASIS-vectors are now :
 -----------------------------------------------------------------------------
  energy-cutoff  :      600.00
  volume of cell :      114.31
      direct lattice vectors                 reciprocal lattice vectors
    -5.194465218 -0.000000000 -0.000000000    -0.192512599 -0.111147201  0.136283872
     2.597232609 -4.498538838  0.000000000     0.000000000 -0.222294402  0.068141936
     2.597232609  1.499512946  4.891750273    -0.000000000  0.000000000  0.204425808
  length of vectors
     5.194465218  5.194465218  5.737889598     0.260745268  0.232504031  0.204425808

VASP's OUTCAR for InF3, relaxed in r2SCAN+D4
  FREE ENERGIE OF THE ION-ELECTRON SYSTEM (eV)
  ---------------------------------------------------
  free  energy   TOTEN  =       -86.62950997 eV
  energy  without entropy=      -86.62950997  energy(sigma->0) =      -86.62950997
  Edisp (eV):   -0.39826
  in kB      -4.02712    -4.02712    -4.27211     0.00000     0.00000    -0.00000
  external pressure =       -4.11 kB  Pullay stress =        0.00 kB
 VOLUME and BASIS-vectors are now :
 -----------------------------------------------------------------------------
  energy-cutoff  :      600.00
  volume of cell :      114.64
      direct lattice vectors                 reciprocal lattice vectors
    -5.202598565 -0.000000000 -0.000000000    -0.192211640 -0.110973442  0.136320304
     2.601299283 -4.505582523  0.000000000     0.000000000 -0.221946884  0.068160152
     2.601299283  1.501860841  4.890442917    -0.000000000  0.000000000  0.204480456
  length of vectors
     5.202598565  5.202598565  5.739231296     0.260468126  0.232177142  0.204480456

VASP's OUTCAR for InF3, relaxed in r2SCAN+rVV10
  FREE ENERGIE OF THE ION-ELECTRON SYSTEM (eV)
  ---------------------------------------------------
  free  energy   TOTEN  =       -83.92795392 eV
  energy  without entropy=      -83.92795392  energy(sigma->0) =      -83.92795392
  in kB      -3.90310    -3.90310    -3.96608    -0.00000     0.00000     0.00000
  external pressure =       -3.92 kB  Pullay stress =        0.00 kB
 VOLUME and BASIS-vectors are now :
 -----------------------------------------------------------------------------
  energy-cutoff  :      600.00
  volume of cell :      111.95
      direct lattice vectors                 reciprocal lattice vectors
    -5.133461383 -0.000000000  0.000000000    -0.194800336 -0.112468026  0.135905743
     2.566730691 -4.445707967  0.000000000     0.000000000 -0.224936052  0.067952871
     2.566730691  1.481902656  4.905360533     0.000000000  0.000000000  0.203858614
  length of vectors
     5.133461383  5.133461383  5.731204400     0.262805248  0.234976212  0.203858614

VASP's OUTCAR for TaF5, relaxed in r2SCAN+D3(BJ)
  FREE ENERGIE OF THE ION-ELECTRON SYSTEM (eV)
  ---------------------------------------------------
  free  energy   TOTEN  =      -350.72751868 eV
  energy  without entropy=     -350.72751868  energy(sigma->0) =     -350.72751868
 Edisp (eV)   -1.08244
  in kB      -3.60696    -3.74635    -3.02458     0.00000    -0.00000     0.41098
  external pressure =       -3.46 kB  Pullay stress =        0.00 kB
 VOLUME and BASIS-vectors are now :
 -----------------------------------------------------------------------------
  energy-cutoff  :      600.00
  volume of cell :      327.89
      direct lattice vectors                 reciprocal lattice vectors
    -0.744701457  0.000000000  4.865967267    -0.000771959 -0.000000000  0.205390843
     4.721995393 -7.130990122  0.017747569     0.105826567 -0.070116490  0.016195998
     4.721995393  7.130990122  0.017747569     0.105826567  0.070116490  0.016195998
  length of vectors
     4.922623051  8.552694054  8.552694054     0.205392294  0.127976149  0.127976149

VASP's OUTCAR for TaF5, relaxed in r2SCAN+D4
  FREE ENERGIE OF THE ION-ELECTRON SYSTEM (eV)
  ---------------------------------------------------
  free  energy   TOTEN  =      -350.46180103 eV
  energy  without entropy=     -350.46180103  energy(sigma->0) =     -350.46180103
  Edisp (eV):   -0.80038
  in kB      -4.61655    -4.61866    -4.85019    -0.00000    -0.00000    -0.11096
  external pressure =       -4.70 kB  Pullay stress =        0.00 kB
 VOLUME and BASIS-vectors are now :
 -----------------------------------------------------------------------------
  energy-cutoff  :      600.00
  volume of cell :      333.83
      direct lattice vectors                 reciprocal lattice vectors
    -0.734866659  0.000000000  4.905506223    -0.001343099 -0.000000000  0.203651358
     4.747223386 -7.160458933  0.031308357     0.105220770 -0.069827926  0.015762540
     4.747223386  7.160458933  0.031308357     0.105220770  0.069827926  0.015762540
  length of vectors
     4.960243977  8.591232869  8.591232869     0.203655786  0.127262750  0.127262750

VASP's OUTCAR for TaF5, relaxed in r2SCAN+rVV10
  FREE ENERGIE OF THE ION-ELECTRON SYSTEM (eV)
  ---------------------------------------------------
  free  energy   TOTEN  =      -342.61967222 eV
  energy  without entropy=     -342.61967222  energy(sigma->0) =     -342.61967222
  in kB      -4.57219    -4.56324    -4.47187    -0.00000    -0.00000     0.08513
  external pressure =       -4.54 kB  Pullay stress =        0.00 kB
 VOLUME and BASIS-vectors are now :
 -----------------------------------------------------------------------------
  energy-cutoff  :      600.00
  volume of cell :      317.11
      direct lattice vectors                 reciprocal lattice vectors
    -0.712594441  0.000000000  4.802892234     0.001860456 -0.000000000  0.208483910
     4.675492013 -7.070124811 -0.041722875     0.107082393 -0.070720109  0.015887577
     4.675492013  7.070124811 -0.041722875     0.107082393  0.070720109  0.015887577
  length of vectors
     4.855467501  8.476357189  8.476357189     0.208492211  0.129307339  0.129307339

VASP's OUTCAR for Zr3InF15, relaxed in r2SCAN+D3(BJ)
  FREE ENERGIE OF THE ION-ELECTRON SYSTEM (eV)
  ---------------------------------------------------
  free  energy   TOTEN  =      -432.17321231 eV
  energy  without entropy=     -432.17321231  energy(sigma->0) =     -432.17321231
 Edisp (eV)   -2.25445
  in kB      -5.60609    -5.60609    -5.72610    -0.00000    -0.00000    -0.00000
  external pressure =       -5.65 kB  Pullay stress =        0.00 kB
 VOLUME and BASIS-vectors are now :
 -----------------------------------------------------------------------------
  energy-cutoff  :      600.00
  volume of cell :      468.81
      direct lattice vectors                 reciprocal lattice vectors
     6.043422790  3.489171775  3.705466839     0.082734572  0.047766828  0.089957176
    -6.043422790  3.489171775  3.705466839    -0.082734572  0.047766828  0.089957176
     0.000000000 -6.978343550  3.705466839     0.000000000 -0.095533655  0.089957176
  length of vectors
     7.901124173  7.901124173  7.901124173     0.131221084  0.131221084  0.131221084

VASP's OUTCAR for Zr3InF15, relaxed in r2SCAN+D4
  FREE ENERGIE OF THE ION-ELECTRON SYSTEM (eV)
  ---------------------------------------------------
  free  energy   TOTEN  =      -431.60370739 eV
  energy  without entropy=     -431.60370739  energy(sigma->0) =     -431.60370739
  Edisp (eV):   -1.68063
  in kB      -5.62087    -5.62087    -5.71583    -0.00000     0.00000     0.00000
  external pressure =       -5.65 kB  Pullay stress =        0.00 kB
 VOLUME and BASIS-vectors are now :
 -----------------------------------------------------------------------------
  energy-cutoff  :      600.00
  volume of cell :      469.86
      direct lattice vectors                 reciprocal lattice vectors
     6.049396009  3.492620415  3.706428028     0.082652880  0.047719662  0.089933848
    -6.049396009  3.492620415  3.706428028    -0.082652880  0.047719662  0.089933848
    -0.000000000 -6.985240829  3.706428028     0.000000000 -0.095439325  0.089933848
  length of vectors
     7.907667050  7.907667050  7.907667050     0.131136424  0.131136424  0.131136424

VASP's OUTCAR for Zr3InF15, relaxed in r2SCAN+rVV10
  FREE ENERGIE OF THE ION-ELECTRON SYSTEM (eV)
  ---------------------------------------------------
  free  energy   TOTEN  =      -420.28689783 eV
  energy  without entropy=     -420.28689783  energy(sigma->0) =     -420.28689783
  in kB      -6.31210    -6.31210    -5.92367    -0.00000     0.00000     0.00000
  external pressure =       -6.18 kB  Pullay stress =        0.00 kB
 VOLUME and BASIS-vectors are now :
 -----------------------------------------------------------------------------
  energy-cutoff  :      600.00
  volume of cell :      465.83
      direct lattice vectors                 reciprocal lattice vectors
     6.025418289  3.478776871  3.703947433     0.082981791  0.047909559  0.089994078
    -6.025418289  3.478776871  3.703947433    -0.082981791  0.047909559  0.089994078
    -0.000000000 -6.957553742  3.703947433     0.000000000 -0.095819119  0.089994078
  length of vectors
     7.882054343  7.882054343  7.882054343     0.131454317  0.131454317  0.131454317

VASP's OUTCAR for Ta4F20 gas, relaxed in r2SCAN+D3(BJ)
  FREE ENERGIE OF THE ION-ELECTRON SYSTEM (eV)
  ---------------------------------------------------
  free  energy   TOTEN  =      -349.15212517 eV
  energy  without entropy=     -349.15212517  energy(sigma->0) =     -349.15212517
 Edisp (eV)   -0.26796
  in kB      -0.15506    -0.14973    -0.18587    -0.00948    -0.00502    -0.00408
  external pressure =       -0.16 kB  Pullay stress =        0.00 kB
 VOLUME and BASIS-vectors are now :
 -----------------------------------------------------------------------------
  energy-cutoff  :      600.00
  volume of cell :     6182.70
      direct lattice vectors                 reciprocal lattice vectors
    17.143440000  0.000000000  0.000000000     0.058331350 -0.000000000 -0.000000000
     0.000000000 18.464850000 -0.000000000    -0.000000000  0.054156952  0.000000000
     0.000000000 -0.000000000 19.531450000    -0.000000000  0.000000000  0.051199476
  length of vectors
    17.143440000 18.464850000 19.531450000     0.058331350  0.054156952  0.051199476

VASP's OUTCAR for Ta4F20 gas, relaxed in r2SCAN+D4
  FREE ENERGIE OF THE ION-ELECTRON SYSTEM (eV)
  ---------------------------------------------------
  free  energy   TOTEN  =      -349.11333657 eV
  energy  without entropy=     -349.11333657  energy(sigma->0) =     -349.11333657
  Edisp (eV):   -0.22914
  in kB      -0.15524    -0.14968    -0.18595    -0.00943    -0.00499    -0.00407
  external pressure =       -0.16 kB  Pullay stress =        0.00 kB
 VOLUME and BASIS-vectors are now :
 -----------------------------------------------------------------------------
  energy-cutoff  :      600.00
  volume of cell :     6182.70
      direct lattice vectors                 reciprocal lattice vectors
    17.143440000  0.000000000  0.000000000     0.058331350 -0.000000000 -0.000000000
     0.000000000 18.464850000 -0.000000000    -0.000000000  0.054156952  0.000000000
     0.000000000 -0.000000000 19.531450000    -0.000000000  0.000000000  0.051199476
  length of vectors
    17.143440000 18.464850000 19.531450000     0.058331350  0.054156952  0.051199476

VASP's OUTCAR for Ta4F20 gas, relaxed in r2SCAN+rVV10
  FREE ENERGIE OF THE ION-ELECTRON SYSTEM (eV)
  ---------------------------------------------------
  free  energy   TOTEN  =      -340.67020617 eV
  energy  without entropy=     -340.67020617  energy(sigma->0) =     -340.67020617
  in kB      -0.14612    -0.15667    -0.19138     0.00875    -0.00801    -0.00634
  external pressure =       -0.16 kB  Pullay stress =        0.00 kB
 VOLUME and BASIS-vectors are now :
 -----------------------------------------------------------------------------
  energy-cutoff  :      600.00
  volume of cell :     6182.70
      direct lattice vectors                 reciprocal lattice vectors
    17.143440000  0.000000000  0.000000000     0.058331350 -0.000000000 -0.000000000
     0.000000000 18.464850000 -0.000000000    -0.000000000  0.054156952  0.000000000
     0.000000000 -0.000000000 19.531450000    -0.000000000  0.000000000  0.051199476
  length of vectors
    17.143440000 18.464850000 19.531450000     0.058331350  0.054156952  0.051199476

VASP's OUTCAR for TaF5 gas, relaxed in r2SCAN+D3(BJ)
  FREE ENERGIE OF THE ION-ELECTRON SYSTEM (eV)
  ---------------------------------------------------
  free  energy   TOTEN  =       -86.53922234 eV
  energy  without entropy=      -86.53922234  energy(sigma->0) =      -86.53922234
 Edisp (eV)   -0.02435
  in kB      -0.09502    -0.09984    -0.11249    -0.00090    -0.00053    -0.00364
  external pressure =       -0.10 kB  Pullay stress =        0.00 kB
 VOLUME and BASIS-vectors are now :
 -----------------------------------------------------------------------------
  energy-cutoff  :      600.00
  volume of cell :     2708.92
      direct lattice vectors                 reciprocal lattice vectors
    13.524860000  0.000000000  0.000000000     0.073937919 -0.000000000 -0.000000000
     0.000000000 14.135950000  0.000000000     0.000000000  0.070741620 -0.000000000
     0.000000000  0.000000000 14.168990000     0.000000000 -0.000000000  0.070576661
  length of vectors
    13.524860000 14.135950000 14.168990000     0.073937919  0.070741620  0.070576661

VASP's OUTCAR for TaF5 gas, relaxed in r2SCAN+D4
  FREE ENERGIE OF THE ION-ELECTRON SYSTEM (eV)
  ---------------------------------------------------
  free  energy   TOTEN  =       -86.53953051 eV
  energy  without entropy=      -86.53953051  energy(sigma->0) =      -86.53953051
  Edisp (eV):   -0.02466
  in kB      -0.09289    -0.09781    -0.11037    -0.00096    -0.00055    -0.00370
  external pressure =       -0.10 kB  Pullay stress =        0.00 kB
 VOLUME and BASIS-vectors are now :
 -----------------------------------------------------------------------------
  energy-cutoff  :      600.00
  volume of cell :     2708.92
      direct lattice vectors                 reciprocal lattice vectors
    13.524860000  0.000000000  0.000000000     0.073937919 -0.000000000 -0.000000000
     0.000000000 14.135950000  0.000000000     0.000000000  0.070741620 -0.000000000
     0.000000000  0.000000000 14.168990000     0.000000000 -0.000000000  0.070576661
  length of vectors
    13.524860000 14.135950000 14.168990000     0.073937919  0.070741620  0.070576661

VASP's OUTCAR for TaF5 gas, relaxed in r2SCAN+rVV10
  FREE ENERGIE OF THE ION-ELECTRON SYSTEM (eV)
  ---------------------------------------------------
  free  energy   TOTEN  =       -84.37738863 eV
  energy  without entropy=      -84.37738863  energy(sigma->0) =      -84.37738863
  in kB      -0.08414    -0.08686    -0.11001    -0.00323    -0.00002     0.00476
  external pressure =       -0.09 kB  Pullay stress =        0.00 kB
 VOLUME and BASIS-vectors are now :
 -----------------------------------------------------------------------------
  energy-cutoff  :      600.00
  volume of cell :     2708.92
      direct lattice vectors                 reciprocal lattice vectors
    13.524860000 -0.000000000  0.000000000     0.073937919 -0.000000000 -0.000000000
     0.000000000 14.135950000 -0.000000000     0.000000000  0.070741620  0.000000000
     0.000000000 -0.000000000 14.168990000     0.000000000  0.000000000  0.070576661
  length of vectors
    13.524860000 14.135950000 14.168990000     0.073937919  0.070741620  0.070576661
